# A search under pressure: Er3Al4O4F13

DFT here is VASP in r²SCAN+rVV10.

S3 at 2 GPa, as DFT relaxed it:
P1; a 4.665, b 7.186, c 8.116, α 81.9, β 74.6, γ 88.1
Er 0.251 0.372 0.557
Er 0.691 0.818 0.165
Er 0.335 0.863 0.627
Al 0.699 0.486 0.868
Al 0.967 0.107 0.361
Al 0.201 0.131 0.952
Al 0.105 0.467 0.131
O 0.352 0.363 0.967
O 0.112 0.342 0.329
O 0.940 0.079 0.154
O 0.787 0.542 0.062
F 0.310 0.962 0.345
F 0.184 0.694 0.165
F 0.447 0.635 0.420
F 0.049 0.909 0.894
F 0.007 0.088 0.587
F 0.693 0.447 0.646
F 0.415 0.130 0.729
F 0.558 0.717 0.812
F 0.081 0.605 0.720
F 0.786 0.870 0.451
F 0.498 0.000 0.002
F 0.596 0.197 0.429
F 0.939 0.275 0.845
Er has 7 or 8 O/F at 2.08–2.46 Å; Al has 4 or 6 O/F at 1.73–2.00 Å.

VASP's OSZICAR for S3 at 2 GPa, and the stress from its OUTCAR, to which the script adds a correction for the finite basis (the Pulay stress):
       N       E                     dE             d eps       ncg     rms          rms(c)
DAV:   1    -0.282973222617E+03   -0.28297E+03   -0.39172E+00  8920   0.183E+01    0.334E+00
DAV:   2    -0.282943597618E+03    0.29625E-01   -0.39280E-01  9200   0.471E+00    0.271E+00
DAV:   3    -0.282938483758E+03    0.51139E-02   -0.10529E-01  9568   0.244E+00    0.158E+00
DAV:   4    -0.282937487454E+03    0.99630E-03   -0.26011E-02  9200   0.147E+00    0.621E-01
DAV:   5    -0.282936563619E+03    0.92383E-03   -0.28067E-03  9264   0.401E-01    0.157E-01
DAV:   6    -0.282936534087E+03    0.29532E-04   -0.80876E-04  9432   0.215E-01    0.840E-02
DAV:   7    -0.282936543763E+03   -0.96761E-05   -0.47358E-05  6696   0.677E-02    0.188E-02
DAV:   8    -0.282936543508E+03    0.25470E-06   -0.45341E-06  4208   0.388E-02
   1 F= -.28293654E+03 E0= -.28293654E+03  d E =-.352931E-33
  in kB      17.40779    17.58760    17.28856    -0.09584     0.11408    -0.15083
  external pressure =       17.43 kB  Pullay stress =        0.00 kB

S7 at 2 GPa, as DFT relaxed it:
P1; a 4.704, b 7.177, c 15.709, α 97.5, β 90.4, γ 91.9
Er 0.367 0.356 0.221
Er 0.109 0.803 0.415
Er 0.251 0.853 0.187
Er 0.822 0.352 0.714
Er 0.594 0.810 0.916
Er 0.722 0.843 0.684
Al 0.758 0.479 0.073
Al 0.744 0.092 0.319
Al 0.206 0.122 0.022
Al 0.714 0.451 0.433
Al 0.243 0.469 0.563
Al 0.210 0.094 0.818
Al 0.699 0.112 0.521
Al 0.997 0.457 0.927
O 0.063 0.525 0.467
O 0.612 0.326 0.335
O 0.867 0.065 0.422
O 0.054 0.353 0.020
O 0.672 0.546 0.968
O 0.043 0.317 0.831
O 0.351 0.065 0.919
O 0.543 0.346 0.514
F 0.410 0.947 0.326
F 0.619 0.677 0.415
F 0.236 0.620 0.287
F 0.388 0.895 0.051
F 0.599 0.075 0.206
F 0.854 0.427 0.181
F 0.117 0.118 0.135
F 0.925 0.709 0.108
F 0.443 0.589 0.135
F 0.886 0.858 0.277
F 0.381 0.982 0.495
F 0.081 0.183 0.285
F 0.528 0.264 0.075
F 0.880 0.948 0.825
F 0.159 0.671 0.909
F 0.720 0.620 0.787
F 0.880 0.892 0.551
F 0.058 0.073 0.704
F 0.357 0.430 0.673
F 0.587 0.108 0.632
F 0.413 0.699 0.591
F 0.934 0.587 0.636
F 0.358 0.860 0.770
F 0.889 0.983 0.998
F 0.530 0.194 0.782
F 0.012 0.258 0.575
Er has 7 or 8 O/F at 2.08–2.49 Å; Al has 4 or 6 O/F at 1.71–2.00 Å.

VASP's OSZICAR for S7 at 2 GPa, and the stress from its OUTCAR, to which the script adds a correction for the finite basis (the Pulay stress):
       N       E                     dE             d eps       ncg     rms          rms(c)
DAV:   1    -0.565752428527E+03   -0.56575E+03   -0.95065E+00 12464   0.189E+01    0.483E+00
DAV:   2    -0.565723283095E+03    0.29145E-01   -0.88855E-01 12760   0.530E+00    0.357E+00
DAV:   3    -0.565716844616E+03    0.64385E-02   -0.33715E-01 12816   0.324E+00    0.175E+00
DAV:   4    -0.565704708799E+03    0.12136E-01   -0.71879E-02 12664   0.197E+00    0.851E-01
DAV:   5    -0.565705096719E+03   -0.38792E-03   -0.53866E-03 12880   0.409E-01    0.244E-01
DAV:   6    -0.565705008028E+03    0.88690E-04   -0.50412E-04 13160   0.122E-01    0.140E-01
DAV:   7    -0.565705013970E+03   -0.59418E-05   -0.22729E-05  6232   0.464E-02
   1 F= -.56570501E+03 E0= -.56570501E+03  d E =-.752107E-24
  in kB      19.11338    19.35543    19.27932    -0.02732    -0.08218    -0.13612
  external pressure =       19.25 kB  Pullay stress =        0.00 kB

P1 at 2 GPa, as DFT relaxed it:
P1; a 5.085, b 6.739, c 8.650, α 69.7, β 73.6, γ 70.1
Er 0.167 0.109 0.286
Er 0.962 0.816 0.035
Er 0.601 0.385 0.942
Al 0.166 0.349 0.647
Al 0.655 0.844 0.672
Al 0.698 0.566 0.487
Al 0.347 0.476 0.294
O 0.804 0.554 0.673
O 0.416 0.484 0.483
O 0.207 0.460 0.127
O 0.036 0.361 0.450
F 0.434 0.841 0.541
F 0.957 0.156 0.797
F 0.539 0.189 0.314
F 0.667 0.533 0.126
F 0.266 0.409 0.809
F 0.959 0.140 0.082
F 0.219 0.777 0.231
F 0.387 0.755 0.862
F 0.912 0.935 0.499
F 0.861 0.795 0.822
F 0.520 0.059 0.051
F 0.727 0.760 0.292
F 0.467 0.110 0.677
Er has 7 or 8 O/F at 2.11–2.49 Å; Al has 4 or 6 O/F at 1.71–1.96 Å.

VASP's OSZICAR for P1 at 2 GPa, and the stress from its OUTCAR, to which the script adds a correction for the finite basis (the Pulay stress):
       N       E                     dE             d eps       ncg     rms          rms(c)
DAV:   1    -0.282754869290E+03   -0.28275E+03   -0.39964E+00 12088   0.184E+01    0.326E+00
DAV:   2    -0.282734982955E+03    0.19886E-01   -0.38488E-01 12400   0.445E+00    0.270E+00
DAV:   3    -0.282729926642E+03    0.50563E-02   -0.94725E-02 12768   0.243E+00    0.148E+00
DAV:   4    -0.282728960499E+03    0.96614E-03   -0.19323E-02 12440   0.132E+00    0.543E-01
DAV:   5    -0.282728563731E+03    0.39677E-03   -0.18624E-03 12576   0.325E-01    0.110E-01
DAV:   6    -0.282728566043E+03   -0.23120E-05   -0.40885E-04 12944   0.153E-01    0.687E-02
DAV:   7    -0.282728594075E+03   -0.28033E-04   -0.13982E-05  6392   0.507E-02    0.133E-02
DAV:   8    -0.282728597966E+03   -0.38911E-05   -0.39889E-06  5608   0.412E-02
   1 F= -.28272860E+03 E0= -.28272860E+03  d E =-.343282E-17
  in kB      16.83096    17.46047    17.42451     0.00108     0.12367     0.25570
  external pressure =       17.24 kB  Pullay stress =        0.00 kB

AlF3 at 2 GPa, as DFT relaxed it:
R-3c; a 4.703, b 4.703, c 12.483, α 90.0, β 90.0, γ 120.0
Al 6b 0.667 0.333 0.333
F 18e 0.616 0.000 0.250
Al has 6 F at 1.79 Å.

VASP's OSZICAR for AlF3 at 2 GPa, and the stress from its OUTCAR, to which the script adds a correction for the finite basis (the Pulay stress):
       N       E                     dE             d eps       ncg     rms          rms(c)
DAV:   1    -0.614806021656E+02   -0.61481E+02   -0.83715E-01  3296   0.892E+00    0.133E+00
DAV:   2    -0.614705470427E+02    0.10055E-01   -0.56398E-02  5120   0.203E+00    0.166E+00
DAV:   3    -0.614694570645E+02    0.10900E-02   -0.24181E-03  5088   0.395E-01    0.110E+00
DAV:   4    -0.614694306920E+02    0.26373E-04   -0.58643E-04  4544   0.217E-01    0.197E-01
DAV:   5    -0.614695537119E+02   -0.12302E-03   -0.16887E-04  5072   0.808E-02    0.775E-02
DAV:   6    -0.614695356301E+02    0.18082E-04   -0.63542E-06  4576   0.195E-02    0.135E-02
DAV:   7    -0.614695447158E+02   -0.90857E-05   -0.28410E-06  3440   0.250E-02    0.161E-03
DAV:   8    -0.614695434005E+02    0.13153E-05   -0.67750E-07  2992   0.591E-03
   1 F= -.61469543E+02 E0= -.61469543E+02  d E =-.356716E-29
  in kB      16.56811    16.56811    16.13124    -0.00000    -0.00000     0.00000
  external pressure =       16.42 kB  Pullay stress =        0.00 kB

Al2O3 at 2 GPa, as DFT relaxed it:
R-3c; a 4.738, b 4.738, c 12.929, α 90.0, β 90.0, γ 120.0
Al 12c 0.000 0.000 0.148
O 18e 0.694 0.000 0.250
Al has 6 O at 1.85–1.96 Å.

VASP's OSZICAR for Al2O3 at 2 GPa, and the stress from its OUTCAR, to which the script adds a correction for the finite basis (the Pulay stress):
       N       E                     dE             d eps       ncg     rms          rms(c)
DAV:   1    -0.951209795594E+02   -0.95121E+02   -0.14136E+00 13536   0.101E+01    0.205E+00
DAV:   2    -0.951026800628E+02    0.18299E-01   -0.92718E-02 17368   0.313E+00    0.209E+00
DAV:   3    -0.951008875081E+02    0.17926E-02   -0.14742E-02 17304   0.860E-01    0.112E+00
DAV:   4    -0.951016658382E+02   -0.77833E-03   -0.24315E-03 16784   0.667E-01    0.408E-01
DAV:   5    -0.951016681098E+02   -0.22716E-05   -0.86650E-04 17040   0.223E-01    0.233E-02
DAV:   6    -0.951016688731E+02   -0.76325E-06   -0.66252E-05 16720   0.672E-02    0.184E-02
DAV:   7    -0.951016859711E+02   -0.17098E-04   -0.33806E-06 10208   0.301E-02    0.658E-03
DAV:   8    -0.951016816642E+02    0.43070E-05   -0.20869E-06  8192   0.103E-02    0.150E-03
DAV:   9    -0.951016819039E+02   -0.23975E-06   -0.28609E-07  8184   0.892E-03
   1 F= -.95101682E+02 E0= -.95101682E+02  d E =-.110931E-14
  in kB      18.05509    18.05509    17.84359    -0.00000    -0.00000    -0.00000
  external pressure =       17.98 kB  Pullay stress =        0.00 kB
